# Excerpts of the magnetic runs: Hg2Ge3Ru3Pb4F44 (part 1 of 3)

The nominal charges in Hg2Ge3Ru3Pb4F44 are Hg +2, Ge +4, Ru +4, Pb +4 and F -1.

Starting structure, polymorph S97, as r²SCAN+rVV10 relaxed it
atoms  volume (Å³ an atom)
56     14.121

Our DFT code, linear response in r²SCAN+U, polymorph S97, in a first state, with U in = Ru 4.0 eV, cell repeated 1×1×1
Crystal: 56 atoms, lattice volume = 790.799 Å³
Ru (atom 47 and its equivalents): n₀ = 5.5687, χ₀ = -0.4552 eV⁻¹, χ = -0.1511 eV⁻¹, U = 4.040 eV
Ru (atom 48 and its equivalents): n₀ = 5.5262, χ₀ = -0.8127 eV⁻¹, χ = -0.1813 eV⁻¹, U = 4.074 eV
Ru (atom 49 and its equivalents): n₀ = 5.4839, χ₀ = -0.3449 eV⁻¹, χ = -0.1588 eV⁻¹, U = 3.399 eV

Our DFT code, linear response in r²SCAN+U, polymorph S97, in the lowest state of the search below, with U in = Ru 3.84 eV, cell repeated 1×1×1
Crystal: 56 atoms, lattice volume = 790.799 Å³
Ru (atom 47 and its equivalents): n₀ = 5.7708, χ₀ = -0.2759 eV⁻¹, χ = -0.1408 eV⁻¹, U = 3.474 eV
Ru (atom 48 and its equivalents): n₀ = 5.5260, χ₀ = -0.3728 eV⁻¹, χ = -0.1624 eV⁻¹, U = 3.475 eV
Ru (atom 49 and its equivalents): n₀ = 5.4886, χ₀ = -0.3463 eV⁻¹, χ = -0.1591 eV⁻¹, U = 3.398 eV

U by element, polymorph S97. The U used comes from the state before the last search, as the mean over that element's sites, and the last column is how far it moves when recalculated in that search's lowest state
element  U used (eV)  from             change (eV)
Ru       3.84         linear response  -0.39

Occupation-matrix control in r²SCAN+U, polymorph S97, Ru with 4 electrons on one of the cell's three Ru ions, over which the whole cell's energy is shared, while the others start as they last ended: 9 of 9 starts converged (the shell has 5 high-spin fillings), and the lowest 9 are listed
start                     above lowest (eV an ion)  gap (eV)  moments (μB)
↑ xz yz x2-y2 xy, ↓ none  0.0000                    1.31      F |m| 0.00 to 0.16 Ru |m| 1.13 to 1.63
↑ z2 yz x2-y2 xy, ↓ none  0.0000                    1.31      F |m| 0.00 to 0.16 Ru |m| 1.13 to 1.63
↑ z2 xz yz x2-y2, ↓ none  0.0000                    1.31      F |m| 0.00 to 0.16 Ru |m| 1.13 to 1.63
↑ z2 xz x2-y2 xy, ↓ none  0.0000                    1.31      F |m| 0.00 to 0.16 Ru |m| 1.13 to 1.63
↑ xz yz xy, ↓ xy          0.0001                    1.31      F |m| 0.00 to 0.16 Ru |m| 1.13 to 1.63
↑ z2 xz yz xy, ↓ none     0.0004                    1.31      F |m| 0.00 to 0.16 Ru |m| 1.13 to 1.63
↑ xz yz xy, ↓ yz          0.3724                    0.71      F |m| 0.00 to 0.16 Ru |m| 1.12 to 1.63
↑ yz xy, ↓ yz xy          1.2307                    1.12      F |m| 0.00 to 0.16 Ru |m| 0.01 to 1.63
↑ xz yz, ↓ xz yz          2.4960                    0.13      F |m| 0.00 to 0.16 Ru |m| 0.02 to 1.63

Occupation-matrix control in r²SCAN+U, polymorph S97, Ru with 3 electrons on two of the cell's three Ru ions, over which the whole cell's energy is shared, while the others start as they last ended: 12 of 12 starts converged, and the lowest 12 end within 1 meV an ion of each other
above lowest (eV an ion)  gap (eV)  moments (μB)
0.0000                    1.31      F |m| 0.00 to 0.16 Ru |m| 1.13 to 1.63

Our DFT code, U-ramping in r²SCAN+U, polymorph S97 (some columns)
ramp step   1: up U = 0.0000 eV  F+E_penalty+E_count = -141541.19215527 eV  (n_scf = 24, accepted)
ramp step   2: up U = 0.2500 eV  F+E_penalty+E_count = -141540.57465476 eV  (n_scf = 13, accepted)
ramp step   3: up U = 0.5000 eV  F+E_penalty+E_count = -141539.95956153 eV  (n_scf = 13, accepted)
ramp step   4: up U = 1.0000 eV  F+E_penalty+E_count = -141538.73705125 eV  (n_scf = 16, accepted)
ramp step   5: up U = 1.5000 eV  F+E_penalty+E_count = -141537.52544800 eV  (n_scf = 16, accepted)
ramp step   6: up U = 2.2500 eV  F+E_penalty+E_count = -141535.72917318 eV  (n_scf = 20, accepted)
ramp step   7: up U = 3.0000 eV  F+E_penalty+E_count = -141533.95658009 eV  (n_scf = 21, accepted)
ramp step   8: up U = 3.7500 eV  F+E_penalty+E_count = -141532.20450627 eV  (n_scf = 22, accepted)
ramp step   9: up U = 3.8400 eV  F+E_penalty+E_count = -141531.99552046 eV  (n_scf = 15, accepted)

The routes to the ground state at that U, polymorph S97. Each is named for its start, which the run is free to leave. The fillings tried have the nominal charge's count of electrons, or one within an electron of it. Where none of them beat the state that the search began with, an element's lowest filling is that state's
route                          E (eV)         gap (eV)  moments (μB)
lowest of all                  -141531.99552  1.308     F |m| 0.00 to 0.16 Ru +1.13,+1.57,+1.63
each element's lowest filling  -141531.99552  1.308     F |m| 0.00 to 0.16 Ru +1.13,+1.57,+1.63
Our code's search              -141531.99552  1.308     F |m| 0.00 to 0.16 Ru +1.13,+1.57,+1.63
U-ramping                      -141531.99552  1.308     F |m| 0.00 to 0.16 Ru +1.13,+1.57,+1.63

Unlike fillings after relaxation of the cell and atoms in r²SCAN+U+D4, polymorph S97. The spin orders are calculated on filling 1
state      atoms  volume (Å³ an atom)  space group  E (eV)         gap (eV)  moments (μB)
filling 1  56     14.676               P1           -141535.01398  1.71      F |m| 0.00 to 0.16 Ru +1.13,+1.58,+1.63
filling 2  56     14.677               P1           -141534.01536  1.601     F |m| 0.00 to 0.16 Ru +0.00,+1.58,+1.64

The same in HSE06+D4, polymorph S97
state      E (eV)         gap (eV)  moments (μB)
filling 1  -141352.54319  1.684     F |m| 0.00 to 0.17 Ru +1.12,+1.57,+1.62
filling 2  -141352.07457  2.098     F |m| 0.00 to 0.17 Ru +0.00,+1.57,+1.63

The primitive cell to which the supercells and wavevectors below refer, and its spins, polymorph S97
a =   7.5915  -0.0730  -0.0661  (Å; length 7.592)
b =   1.7249   8.4091  -0.1151  (Å; length 8.585)
c =   2.1450  -0.2868  12.8333  (Å; length 13.015)
element  fractional position   moment (μB)
Ru       0.3263 0.7863 0.9791  +1.13
Ru       0.7459 0.5335 0.0600  +1.57
Ru       0.8852 0.9739 0.7357  +1.63

Collinear spin orders in r²SCAN+U, polymorph S97: the lowest 14 of 32, each against parallel spins in its own supercell (rows of the matrix on the primitive cell)
supercell    spins   above parallel (meV a primitive cell)  gap (eV)
100/010/001  uud     -0.470                                 1.71
100/010/002  uddduu  -0.468                                 1.71
110/020/001  uuuddd  -0.378                                 1.71
101/011/002  ududud  -0.378                                 1.71
200/010/001  uudddu  -0.354                                 1.71
101/010/002  uddduu  -0.352                                 1.71
100/020/001  uudddu  -0.287                                 1.71
100/011/002  uddduu  -0.286                                 1.71
101/010/002  ududud  -0.266                                 1.71
200/010/001  uuuddd  -0.265                                 1.71
110/020/001  uudddu  -0.193                                 1.71
101/011/002  uddduu  -0.193                                 1.71
100/011/002  uudddu  -0.147                                 1.70
100/020/001  uddduu  -0.145                                 1.70

The order that is called the lowest from here on, polymorph S97
uud in 100/010/001

Heisenberg fit, E = −Σ J s·s′ over pairs of unit spins within 10.5 Å, polymorph S97: 32 orders, rms energy 0.267 meV, rms miss of an order that is left out 0.021 meV
pair   distance (Å)  pairs a cell  J (meV)         error (meV)
Ru–Ru  3.79–3.79     1             0.217           0.003
Ru–Ru  5.01–5.01     1             -0.100          0.003
Ru–Ru  5.24–5.24     1             -0.042          0.003
Ru–Ru  5.39–5.39     1             -0.075          0.003
Ru–Ru  5.78–5.78     1             0.006           0.003
Ru–Ru  6.21–6.21     1             -0.069          0.003
Ru–Ru  7.03–7.03     1             0.005           0.003
Ru–Ru  7.59–7.59     3             0.000           0.001
Ru–Ru  7.81–7.83     2             0.009           0.002
Ru–Ru  8.58–8.60     4             0.000           0.001
Ru–Ru  9.06–9.06     1             not determined
Ru–Ru  9.40–9.40     1             not determined
Ru–Ru  9.85–9.92     2             not determined
Ru–Ru  10.13–10.21   2             not determined
Ru–Ru  10.31–10.40   5             0.001           0.001

Our DFT code, HSE06, polymorph S97, the lowest order, run in supercell 100/010/002
Crystal: 112 atoms, lattice volume = 1643.735 Å³
Magnetization: 4.0000 μB (496.0000 up, 492.0000 down)
Absolute magnetization: 16.8541 μB (∫|ρ↑−ρ↓|, with the PAW one-centre terms)
E sigma→0 (E₀):  -282693.175265 eV

Our DFT code, HSE06, polymorph S97, a rival (uddduu in 100/010/002), run in supercell 100/010/002
Crystal: 112 atoms, lattice volume = 1643.735 Å³
Magnetization: 0.0000 μB (494.0000 up, 494.0000 down)
Absolute magnetization: 16.8549 μB (∫|ρ↑−ρ↓|, with the PAW one-centre terms)
E sigma→0 (E₀):  -282693.175265 eV

That rival above the lowest order, polymorph S97. It is the closest among the orders that fit one supercell with the lowest, kept their moments before the hybrid and differ from it in the fitted pairs' alignments. The hybrid's difference is rounded to a hundredth of a meV
functional  meV a primitive cell
r²SCAN+U    0.001
HSE06       0.000

Classical Monte Carlo on the fitted couplings, without anisotropy, polymorph S97. Those that aren't determined keep the damped fit's own values. The order parameter m is the root of the spins' share in their strongest wavevector, and the other columns are the largest cell's. χ is from the net moment's mean square with nothing subtracted, so in a cell with a net moment it grows with the cell
T (K)   m, 432 spins  m, 1440 spins  m, 4032 spins  C (k_B a spin)  χ (μB/T a spin)  net moment / saturation  wavevector
0.0409  0.810         0.824          0.630          1.02            5.33             0.010                    0.143 0.083 0.5
0.0543  0.751         0.787          0.740          0.87            6.43             0.013                    0 0 0.5
0.0721  0.619         0.655          0.695          0.97            5.67             0.013                    0 0 0.5
0.0956  0.589         0.647          0.571          1.02            7.31             0.018                    0 0 0.5
0.127   0.628         0.505          0.517          0.93            3.17             0.014                    0 0 0.5
0.168   0.526         0.446          0.373          0.99            5.52             0.020                    0 0 0.375
0.224   0.460         0.331          0.239          1.11            3.14             0.018                    0 0 0.375
0.297   0.336         0.212          0.148          1.15            1.32             0.013                    0 0 0.375

Peaks in that Monte Carlo, polymorph S97
spins  peak of m's variance (K)  maximum of smoothed C (K)  its height (k_B a spin)
432    0.11                      0.297                      1.23
1440   0.07                      0.258                      1.23
4032   0.13                      0.276                      1.29
peak of m's variance for 8 sets of couplings drawn from the fit's errors, each cooled through half as many temperatures, 432 spins (K): 0.27, 0.13, 0.05, 0.27, 0.17, 0.15, 0.05, 0.12
their standard deviation (K): 0.08
m at the lowest temperature (0.0355 K), from the smallest cell to the largest: 0.778, 0.840, 0.727
the largest cell's strongest wavevector at the 19 temperatures below the peak: 0 0 0.5 at 16; 0.143 0.083 0.5 at 3
its highest m there: 0.765
changes of that wavevector where m > 0.7: 0.04–0.04 K, [0.143, 0.083, 0.5] to [0.0, 0.0, 0.5]

The lowest order after its own relaxation in r²SCAN+U+D4, polymorph S97
state         atoms  volume (Å³ an atom)  space group  E (eV)         gap (eV)  moments (μB)
lowest order  56     14.676               P1           -141535.01446  1.71      F |m| 0.00 to 0.16 Ru +1.13,+1.57,-1.63



Our DFT code, the lowest of the runs with spin–orbit coupling, polymorph S97. Fully relativistic potentials give this energy a zero of its own.
  R²SCAN+U gives a shell that isn't half full too little orbital moment, in an f shell by several times, so its orbital and total
  moments here are unreliable
Magnetization: |M| = 1.9969 μB,  M = (-1.0005, +0.7655, +1.5494) μB
E sigma→0 (E₀):  -141318.019314 eV
--- Hubbard shell moments (per corrected site; Tr N in electrons; μ in μ_B) ---
  shell 0 (Ru): Tr N=5.7642  μ_S=(-0.8076, +0.6184, +1.2498)  μ_L=(-0.0318, +0.0260, +0.0551)  μ=(-0.8394, +0.6445, +1.3049)
  shell 1 (Ru): Tr N=5.5121  μ_S=(-1.0819, +0.8286, +1.6686)  μ_L=(+0.0141, -0.0109, -0.0214)  μ=(-1.0678, +0.8177, +1.6472)
  shell 2 (Ru): Tr N=5.4875  μ_S=(+1.0987, -0.8417, -1.6959)  μ_L=(-0.0134, +0.0107, +0.0219)  μ=(+1.0853, -0.8309, -1.6740)



Our DFT code, high-frequency dielectric tensor by linear response in HSE06, polymorph S97, and the hybrid's share of exact exchange
  2.498   -0.016    0.012
 -0.016    2.510    0.007
  0.012    0.007    2.485
3 / trace = 3 / 7.493 = 0.4
Our DFT code warned that the k-mesh looks too coarse for this response.

On the structure relaxed in r2SCAN+EpsX+D4, polymorph S97 (56 atoms, P1, 14.397 Å³ an atom). The gaps are between the points of a coarse k-mesh, and so are upper limits
method and order                E (eV)         gap (eV)  net moment (μB)  moments (μB)
r2SCAN+EpsX+D4, lowest order    -141477.54771  4.713     2.0              F |m| 0.00 to 0.16 Ru +1.14,+1.62,-1.68
r2SCAN+EpsX+D4, parallel spins  -141477.54758  4.713     8.0              F |m| 0.00 to 0.16 Ru +1.14,+1.62,+1.68
HSE06+D4, lowest order          -141352.30451  1.765     2.0              F |m| 0.00 to 0.18 Ru +1.09,+1.51,-1.57

The lowest order's own cell after that relaxation, and its moments over 0.3 μB, polymorph S97
a =   7.6147  -0.0859  -0.0573  (Å; length 7.615)
b =   1.7150   8.3249  -0.1066  (Å; length 8.500)
c =   2.1656  -0.2799  12.6755  (Å; length 12.862)
element  fractional position   moment (μB)
Ru       0.3283 0.7850 0.9778  +1.14
Ru       0.7461 0.5357 0.0596  +1.62
Ru       0.8796 0.9756 0.7366  -1.68

Starting structure, polymorph F3 (state F3-1), as r²SCAN+rVV10 relaxed it
atoms  volume (Å³ an atom)
56     13.752

Our DFT code, linear response in r²SCAN+U, polymorph F3, in a first state, with U in = Ru 4.0 eV, cell repeated 1×1×1
Crystal: 56 atoms, lattice volume = 770.092 Å³
Ru (atom 47 and its equivalents): n₀ = 5.5511, χ₀ = -0.3708 eV⁻¹, χ = -0.1585 eV⁻¹, U = 3.613 eV
Ru (atom 48 and its equivalents): n₀ = 5.5008, χ₀ = -0.3696 eV⁻¹, χ = -0.1625 eV⁻¹, U = 3.446 eV
Ru (atom 49 and its equivalents): n₀ = 5.7802, χ₀ = -0.2720 eV⁻¹, χ = -0.1412 eV⁻¹, U = 3.402 eV

Our DFT code, linear response in r²SCAN+U, polymorph F3, in the lowest state of the search below, with U in = Ru 3.49 eV, cell repeated 1×1×1
Crystal: 56 atoms, lattice volume = 770.092 Å³
Ru (atom 47 and its equivalents): n₀ = 5.4910, χ₀ = -0.3499 eV⁻¹, χ = -0.1597 eV⁻¹, U = 3.402 eV
Ru (atom 48 and its equivalents): n₀ = 5.5160, χ₀ = -0.3808 eV⁻¹, χ = -0.1644 eV⁻¹, U = 3.448 eV
Ru (atom 49 and its equivalents): n₀ = 5.7910, χ₀ = -0.2842 eV⁻¹, χ = -0.1435 eV⁻¹, U = 3.437 eV

U by element, polymorph F3. The U used comes from the state before the last search, as the mean over that element's sites, and the last column is how far it moves when recalculated in that search's lowest state
element  U used (eV)  from             change (eV)
Ru       3.49         linear response  -0.06

Occupation-matrix control in r²SCAN+U, polymorph F3, Ru with 3 electrons on two of the cell's three Ru ions, over which the whole cell's energy is shared, while the others start as they last ended: 12 of 12 starts converged, and the lowest 11 end within 1 meV an ion of each other
above lowest (eV an ion)  gap (eV)  moments (μB)
0.0000                    1.06      F |m| 0.00 to 0.16 Ru |m| 1.12 to 1.62

Occupation-matrix control in r²SCAN+U, polymorph F3, Ru with 4 electrons on one of the cell's three Ru ions, over which the whole cell's energy is shared, while the others start as they last ended: 9 of 9 starts converged (the shell has 5 high-spin fillings), and the lowest 9 are listed
start                     above lowest (eV an ion)  gap (eV)  moments (μB)
↑ z2 xz yz xy, ↓ none     0.0000                    1.06      F |m| 0.00 to 0.16 Ru |m| 1.12 to 1.62
↑ z2 xz yz x2-y2, ↓ none  0.0000                    1.06      F |m| 0.00 to 0.16 Ru |m| 1.12 to 1.62
↑ xz yz xy, ↓ xy          0.0000                    1.06      F |m| 0.00 to 0.16 Ru |m| 1.12 to 1.62
↑ z2 yz x2-y2 xy, ↓ none  0.0001                    1.06      F |m| 0.00 to 0.16 Ru |m| 1.12 to 1.62
↑ xz yz xy, ↓ yz          0.0001                    1.06      F |m| 0.00 to 0.16 Ru |m| 1.12 to 1.62
↑ xz yz x2-y2 xy, ↓ none  0.9258                    0.24      F |m| 0.00 to 0.16 Ru |m| 1.62 to 2.19
↑ z2 xz x2-y2 xy, ↓ none  0.9258                    0.24      F |m| 0.00 to 0.16 Ru |m| 1.62 to 2.19
↑ xz xy, ↓ xz xy          1.2649                    0.63      F |m| 0.00 to 0.16 Ru |m| 0.01 to 1.62
↑ yz xy, ↓ yz xy          1.5344                    0.33      F |m| 0.00 to 0.16 Ru |m| 0.02 to 1.62

Our DFT code, U-ramping in r²SCAN+U, polymorph F3 (some columns)
ramp step   1: up U = 0.0000 eV  F+E_penalty+E_count = -141541.34651955 eV  (n_scf = 42, accepted)
ramp step   2: up U = 0.2500 eV  F+E_penalty+E_count = -141540.73208614 eV  (n_scf = 13, accepted)
ramp step   3: up U = 0.5000 eV  F+E_penalty+E_count = -141540.11990016 eV  (n_scf = 13, accepted)
ramp step   4: up U = 1.0000 eV  F+E_penalty+E_count = -141538.90272602 eV  (n_scf = 14, accepted)
ramp step   5: up U = 1.5000 eV  F+E_penalty+E_count = -141537.69594572 eV  (n_scf = 14, accepted)
ramp step   6: up U = 2.2500 eV  F+E_penalty+E_count = -141535.90674689 eV  (n_scf = 16, accepted)
ramp step   7: up U = 3.0000 eV  F+E_penalty+E_count = -141534.14190942 eV  (n_scf = 16, accepted)
ramp step   8: up U = 3.4900 eV  F+E_penalty+E_count = -141533.00029345 eV  (n_scf = 15, accepted)

The routes to the ground state at that U, polymorph F3. Each is named for its start, which the run is free to leave. The fillings tried have the nominal charge's count of electrons, or one within an electron of it. Where none of them beat the state that the search began with, an element's lowest filling is that state's
route                          E (eV)         gap (eV)  moments (μB)
lowest of all                  -141533.00144  1.062     F |m| 0.00 to 0.16 Ru -1.62,+1.61,+1.12
each element's lowest filling  -141533.00028  1.062     F |m| 0.00 to 0.16 Ru +1.62,+1.61,+1.12
Our code's search              -141533.00144  1.062     F |m| 0.00 to 0.16 Ru -1.62,+1.61,+1.12
U-ramping                      -141533.00029  1.063     F |m| 0.00 to 0.16 Ru +1.62,+1.61,+1.12

Unlike fillings after relaxation of the cell and atoms in r²SCAN+U+D4, polymorph F3. The spin orders are calculated on filling 1
state      atoms  volume (Å³ an atom)  space group  E (eV)         gap (eV)  moments (μB)
filling 1  56     13.991               P1           -141536.07633  1.578     F |m| 0.00 to 0.17 Ru +1.62,+1.61,+1.12
filling 2  56     13.991               P1           -141536.07633  1.578     F |m| 0.00 to 0.17 Ru +1.62,+1.61,+1.12

The primitive cell to which the supercells and wavevectors below refer, and its spins, polymorph F3
a =   5.3267   0.0067  -0.0087  (Å; length 5.327)
b =  -2.3208   9.4962   0.0356  (Å; length 9.776)
c =  -0.9682  -0.4221  15.4845  (Å; length 15.520)
element  fractional position   moment (μB)
Ru       0.7914 0.0425 0.6127  +1.62
Ru       0.1539 0.6493 0.7792  +1.61
Ru       0.9630 0.5021 0.9917  +1.12

Collinear spin orders in r²SCAN+U, polymorph F3: the lowest 14 of 32, each against parallel spins in its own supercell (rows of the matrix on the primitive cell)
supercell    spins   above parallel (meV a primitive cell)  gap (eV)
100/011/002  uuuddd  -1.355                                 1.60
100/020/001  uuuddd  -1.354                                 1.60
100/010/002  uddduu  -1.224                                 1.58
100/010/001  udd     -1.224                                 1.58
110/020/001  ududud  -0.634                                 1.60
101/011/002  ududud  -0.633                                 1.60
200/010/001  uudddu  -0.507                                 1.59
101/010/002  uudddu  -0.507                                 1.59
200/010/001  ududud  -0.146                                 1.59
101/010/002  ududud  -0.146                                 1.59
101/011/002  uudddu  -0.024                                 1.60
110/020/001  uudddu  -0.024                                 1.60
100/010/002  uuuddd  0.000                                  1.58
100/011/002  uddduu  0.128                                  1.60

The order that is called the lowest from here on, polymorph F3
uuuddd in 100/011/002

Our DFT code, HSE06, polymorph F3, the lowest order, run in supercell 100/011/002
Crystal: 112 atoms, lattice volume = 1566.992 Å³
Magnetization: 0.0000 μB (494.0000 up, 494.0000 down)
Absolute magnetization: 16.8599 μB (∫|ρ↑−ρ↓|, with the PAW one-centre terms)
E sigma→0 (E₀):  -282692.479453 eV

Our DFT code, HSE06, polymorph F3, a rival (udd in 100/010/001), run in supercell 100/011/002
Crystal: 112 atoms, lattice volume = 1566.992 Å³
Magnetization: -4.0000 μB (492.0000 up, 496.0000 down)
Absolute magnetization: 16.8575 μB (∫|ρ↑−ρ↓|, with the PAW one-centre terms)
E sigma→0 (E₀):  -282692.479268 eV

That rival above the lowest order, polymorph F3. It is the closest among the orders that fit one supercell with the lowest, kept their moments before the hybrid and differ from it in the fitted pairs' alignments. The hybrid's difference is rounded to a hundredth of a meV
functional  meV a primitive cell
r²SCAN+U    0.132
HSE06       0.090
other orders that lie below that rival in r²SCAN+U and weren't run in HSE06: 2, the nearest within 0.001 meV of the lowest



The lowest order after its own relaxation in r²SCAN+U+D4, polymorph F3. A supercell has its own k-mesh, so this energy doesn't compare with the primitive cell's
state         atoms  volume (Å³ an atom)  space group  E (eV)        gap (eV)  moments (μB)
lowest order  112    13.991               P1           -283072.1551  1.606     F |m| 0.00 to 0.17 Ru +1.62,+1.61,+1.12,-1.62,-1.61,-1.12



Our DFT code, the lowest of the runs with spin–orbit coupling, polymorph F3. Fully relativistic potentials give this energy a zero of its own.
  R²SCAN+U gives a shell that isn't half full too little orbital moment, in an f shell by several times, so its orbital and total
  moments here are unreliable
Magnetization: |M| = 0.0000 μB,  M = (-0.0000, +0.0000, -0.0000) μB
E sigma→0 (E₀):  -282637.876749 eV
--- Hubbard shell moments (per corrected site; Tr N in electrons; μ in μ_B) ---
  shell 0 (Ru): Tr N=5.4898  μ_S=(+0.7800, +1.6383, -1.2113)  μ_L=(-0.0087, -0.0225, +0.0184)  μ=(+0.7714, +1.6158, -1.1929)
  shell 1 (Ru): Tr N=5.5051  μ_S=(+0.7737, +1.6246, -1.2014)  μ_L=(-0.0105, -0.0206, +0.0149)  μ=(+0.7632, +1.6040, -1.1865)
  shell 2 (Ru): Tr N=5.7877  μ_S=(+0.5588, +1.1730, -0.8661)  μ_L=(+0.0122, +0.0258, -0.0208)  μ=(+0.5710, +1.1988, -0.8869)
  shell 3 (Ru): Tr N=5.4898  μ_S=(-0.7800, -1.6383, +1.2113)  μ_L=(+0.0087, +0.0225, -0.0184)  μ=(-0.7714, -1.6158, +1.1929)
  shell 4 (Ru): Tr N=5.5051  μ_S=(-0.7737, -1.6246, +1.2014)  μ_L=(+0.0105, +0.0206, -0.0149)  μ=(-0.7632, -1.6040, +1.1865)
  (the other shells' lines are left out)



Our DFT code, high-frequency dielectric tensor by linear response in HSE06, polymorph F3, and the hybrid's share of exact exchange
  2.517    0.005   -0.000
  0.005    2.567   -0.021
 -0.000   -0.021    2.604
3 / trace = 3 / 7.688 = 0.39

On the structure relaxed in r2SCAN+EpsX+D4, polymorph F3 (112 atoms, P1, 13.754 Å³ an atom). The gaps are between the points of a coarse k-mesh, and so are upper limits
method and order                E (eV)         gap (eV)  net moment (μB)  moments (μB)
r2SCAN+EpsX+D4, lowest order    -282958.81268  4.559     0.0              F |m| 0.00 to 0.16 Ru +1.67,+1.67,+1.14,-1.67,-1.67,-1.14
r2SCAN+EpsX+D4, parallel spins  -282958.81143  4.552     16.0             F |m| 0.00 to 0.16 Ru +1.67,+1.67,+1.14,+1.67,+1.67,+1.14
HSE06+D4, lowest order          -282704.61845  1.737     0.0              F |m| 0.00 to 0.18 Ru +1.56,+1.56,+1.09,-1.56,-1.56,-1.09

The lowest order's own cell after that relaxation, and its moments over 0.3 μB, polymorph F3
a =   5.2786   0.0043  -0.0087  (Å; length 5.279)
b =   2.0151   9.1333  15.4392  (Å; length 18.051)
c =   1.3446  -9.8474  15.3010  (Å; length 18.246)
element  fractional position   moment (μB)
Ru       0.4639 0.3289 0.2839  +1.67
Ru       0.4361 0.7123 0.0646  +1.67
Ru       0.2127 0.7467 0.2448  +1.14
Ru       0.9639 0.8288 0.7839  -1.67
Ru       0.9361 0.2123 0.5646  -1.67
Ru       0.7127 0.2467 0.7448  -1.14

Starting structure, polymorph S100, as r²SCAN+rVV10 relaxed it
atoms  volume (Å³ an atom)
56     14.487

Our DFT code, linear response in r²SCAN+U, polymorph S100, in a first state, with U in = Ru 4.0 eV, cell repeated 1×1×1
Crystal: 56 atoms, lattice volume = 811.267 Å³
Ru (atom 47 and its equivalents): n₀ = 5.5005, χ₀ = -0.3744 eV⁻¹, χ = -0.1625 eV⁻¹, U = 3.484 eV
Ru (atom 48 and its equivalents): n₀ = 5.5075, χ₀ = -0.3499 eV⁻¹, χ = -0.1595 eV⁻¹, U = 3.410 eV
Ru (atom 49 and its equivalents): n₀ = 5.4898, χ₀ = -0.3498 eV⁻¹, χ = -0.1595 eV⁻¹, U = 3.412 eV

Our DFT code, linear response in r²SCAN+U, polymorph S100, in the lowest state of the search below, with U in = Ru 3.44 eV, cell repeated 1×1×1
Crystal: 56 atoms, lattice volume = 811.267 Å³
Ru (atom 47 and its equivalents): n₀ = 5.5145, χ₀ = -0.3809 eV⁻¹, χ = -0.1638 eV⁻¹, U = 3.479 eV
Ru (atom 48 and its equivalents): n₀ = 5.5203, χ₀ = -0.3533 eV⁻¹, χ = -0.1605 eV⁻¹, U = 3.399 eV
Ru (atom 49 and its equivalents): n₀ = 5.5032, χ₀ = -0.3537 eV⁻¹, χ = -0.1606 eV⁻¹, U = 3.401 eV

U by element, polymorph S100. The U used comes from the state before the last search, as the mean over that element's sites, and the last column is how far it moves when recalculated in that search's lowest state
element  U used (eV)  from             change (eV)
Ru       3.44         linear response  -0.01

Occupation-matrix control in r²SCAN+U, polymorph S100, Ru with 3 electrons: 12 of 12 starts converged, and the lowest 12 end within 1 meV an ion of each other
above lowest (eV an ion)  gap (eV)  moments (μB)
0.0000                    0.64      F |m| 0.00 to 0.22 Ru |m| 1.58 to 1.62 Pb |m| 0.00 to 0.14

Our DFT code, U-ramping in r²SCAN+U, polymorph S100 (some columns)
ramp step   1: up U = 0.0000 eV  F+E_penalty+E_count = -141541.45352103 eV  (n_scf = 23, accepted)
ramp step   2: up U = 0.2500 eV  F+E_penalty+E_count = -141540.81570268 eV  (n_scf = 11, accepted)
ramp step   3: up U = 0.5000 eV  F+E_penalty+E_count = -141540.17896668 eV  (n_scf = 11, accepted)
ramp step   4: up U = 1.0000 eV  F+E_penalty+E_count = -141538.90876185 eV  (n_scf = 12, accepted)
ramp step   5: up U = 1.5000 eV  F+E_penalty+E_count = -141537.64298800 eV  (n_scf = 12, accepted)
ramp step   6: up U = 2.2500 eV  F+E_penalty+E_count = -141535.75295907 eV  (n_scf = 13, accepted)
ramp step   7: up U = 3.0000 eV  F+E_penalty+E_count = -141533.87393384 eV  (n_scf = 13, accepted)
ramp step   8: up U = 3.4400 eV  F+E_penalty+E_count = -141532.77707186 eV  (n_scf = 12, accepted)

The routes to the ground state at that U, polymorph S100. Each is named for its start, which the run is free to leave. The fillings tried have the nominal charge's count of electrons, or one within an electron of it. Where none of them beat the state that the search began with, an element's lowest filling is that state's
route                          E (eV)         gap (eV)  moments (μB)
lowest of all                  -141532.77707  0.64      F |m| 0.00 to 0.22 Ru +1.59,+1.58,+1.62 Pb -0.14,+0.00,-0.00,-0.00
each element's lowest filling  -141532.77707  0.639     F |m| 0.00 to 0.22 Ru +1.59,+1.58,+1.62 Pb -0.14,+0.00,-0.00,-0.00
Our code's search              -141532.77707  0.64      F |m| 0.00 to 0.22 Ru +1.59,+1.58,+1.62 Pb -0.14,+0.00,-0.00,-0.00
U-ramping                      -141532.77707  0.64      F |m| 0.00 to 0.22 Ru +1.59,+1.58,+1.62 Pb -0.14,+0.00,-0.00,-0.00

The state that goes on, after relaxation of the cell and atoms in r²SCAN+U+D4, polymorph S100
state      atoms  volume (Å³ an atom)  space group  E (eV)         gap (eV)  moments (μB)
filling 1  56     14.878               P1           -141535.65408  0.656     F |m| 0.00 to 0.22 Ru +1.60,+1.58,+1.62 Pb -0.13,+0.00,-0.00,-0.00

The primitive cell to which the supercells and wavevectors below refer, and its spins, polymorph S100
a =   7.6712  -0.0385   0.0042  (Å; length 7.671)
b =   1.1823   8.1378   0.0048  (Å; length 8.223)
c =   0.1051   1.8613  13.3374  (Å; length 13.467)
element  fractional position   moment (μB)
Ru       0.9709 0.0032 0.7873  +1.60
Ru       0.4493 0.2752 0.9364  +1.58
Ru       0.0863 0.0392 0.2590  +1.62


The order that is called the lowest from here on, polymorph S100
ududud in 101/011/002

Heisenberg fit, E = −Σ J s·s′ over pairs of unit spins within 7.79 Å, polymorph S100: 24 orders, rms energy 7.328 meV, rms miss of an order that is left out 6.137 meV
pair   distance (Å)  pairs a cell  J (meV)         error (meV)
Ru–Ru  4.87–4.87     1             0.796           0.864
Ru–Ru  5.11–5.11     1             1.284           0.834
Ru–Ru  5.42–5.42     1             -0.128          0.777
Ru–Ru  6.47–6.47     2             1.227           0.421
Ru–Ru  6.64–6.64     1             not determined
Ru–Ru  7.13–7.13     1             not determined
Ru–Ru  7.67–7.69     4             not determined




No Monte Carlo for polymorph S100, as the fit doesn't determine the couplings: it misses an order that is left out by over two fifths of the rms energy
range of the orders' energies, a spin, over k_B (K): 103

The lowest order after its own relaxation in r²SCAN+U+D4, polymorph S100. A supercell has its own k-mesh, so this energy doesn't compare with the primitive cell's
state         atoms  volume (Å³ an atom)  space group  E (eV)         gap (eV)  moments (μB)
lowest order  112    14.871               P1           -283071.31101  0.716     F |m| 0.00 to 0.22 Ru +1.60,-1.59,+1.62,-1.60,+1.59,-1.62 Pb +0.13,-0.00,+0.00,-0.00,-0.13,+0.00,-0.00,+0.00



Our DFT code, the lowest of the runs with spin–orbit coupling, polymorph S100. Fully relativistic potentials give this energy a zero of its own.
  R²SCAN+U gives a shell that isn't half full too little orbital moment, in an f shell by several times, so its orbital and total
  moments here are unreliable
Magnetization: |M| = 0.0000 μB,  M = (+0.0000, +0.0000, +0.0000) μB
E sigma→0 (E₀):  -282637.261003 eV
--- Hubbard shell moments (per corrected site; Tr N in electrons; μ in μ_B) ---
  shell 0 (Ru): Tr N=5.5104  μ_S=(+2.1389, -0.0981, -0.1037)  μ_L=(-0.0277, +0.0040, +0.0023)  μ=(+2.1112, -0.0941, -0.1014)
  shell 1 (Ru): Tr N=5.5161  μ_S=(-2.1447, +0.0991, +0.1023)  μ_L=(+0.0293, -0.0028, +0.0001)  μ=(-2.1155, +0.0963, +0.1024)
  shell 2 (Ru): Tr N=5.5011  μ_S=(+2.1609, -0.0996, -0.1028)  μ_L=(-0.0302, +0.0036, +0.0011)  μ=(+2.1307, -0.0961, -0.1017)
  shell 3 (Ru): Tr N=5.5104  μ_S=(-2.1389, +0.0981, +0.1037)  μ_L=(+0.0277, -0.0040, -0.0023)  μ=(-2.1112, +0.0941, +0.1014)
  shell 4 (Ru): Tr N=5.5161  μ_S=(+2.1447, -0.0991, -0.1023)  μ_L=(-0.0293, +0.0028, -0.0001)  μ=(+2.1155, -0.0963, -0.1024)
  (the other shells' lines are left out)
